# The study of a defect in HSE06 for S1: Ba4SnW3O14

Its self-consistent runs, the preliminary ones and those for corrections included. Energies and band edges depend on the cutoff and k-points, and different programs and functionals share no zero. A gap that is reported also takes in k-points off these meshes
| Program | Functional | Cutoff (eV) | Cell | Å³/atom | k-points | Energy (eV) | Band edges on its mesh (eV) | Pressure (GPa) | Largest force (eV/Å) |
| --- | --- | --- | --- | --- | --- | --- | --- | --- | --- |
| Our DFT code | r2scan+rvv10 | 500 | Ba4Sn1W3O14 | 15.258 | 12 | −69049.03741 | 8.7145 11.7086 | −0.431 | 0.1227 |
| Our DFT code | r2scan+rvv10 | 500 | Ba4Sn1W3O14 | 15.211 | 12 | −69049.03926 | 8.7697 11.7649 | −0.004 | 0.0035 |
| Our DFT code | r2scan+rvv10 | 500 | Ba4Sn1W3O14 | 15.211 | 44 | −69049.03928 | 8.7681 11.7649 | −0.004 | 0.0034 |
| Our DFT code | r2scan (the frozen core as stored) | 500 | Ba4Sn1W3O14 | 15.211 | 12 | −69071.87210 | 8.7906 11.7937 | 1.291 | 0.0624 |
| Our DFT code | r2scan (the frozen core as stored) | 500 | Ba4Sn1W3O14 | 15.211 | 44 | −69071.87212 | 8.7890 11.7937 | 1.291 | 0.0624 |
| Our DFT code | r2scan (the frozen core as stored) | 500 | Ba4Sn1W3O14 | 15.211 | 44 | −69071.87212 | 8.7890 11.7937 |  |  |
| Our DFT code | hse06 (the frozen core as stored) | 500 | Ba4Sn1W3O14 | 15.211 | 12 | −68963.50125 | 8.3625 12.0717 |  |  |
| Our DFT code | r2scan (the frozen core as stored) | 500 | Ba4Sn1W3O14 | 15.211 | 24 | −69071.87211 | 8.7807 11.7937 | 1.291 | 0.0624 |
| VASP | r2scan | 420 | Ba4Sn1W3O14 | 15.211 | 24 | −427.22795 |  | 0.659 | 0.1522 |
| VASP | r2scan+rvv10 | 420 | Ba4Sn1W3O14 | 15.211 | 24 | −423.13755 |  | −0.437 | 0.2104 |
| Our DFT code | r2scan | 500 | Ba4Sn1W3O14 | 15.211 | 12 | −69071.85781 | 8.7931 11.7967 | 1.346 | 0.0488 |
| Our DFT code | r2scan | 500 | Ba4Sn1W3O14 | 15.211 | 44 | −69071.85783 | 8.7915 11.7967 | 1.346 | 0.0488 |
| Our DFT code | r2scan | 500 | Ba4Sn1W3O14 | 15.211 | 12 | −69071.85781 | 8.7931 11.7967 |  |  |

Its other runs
| Program | Run | Functional | Cutoff or basis | Atoms | k-mesh | Charge | Energy (eV) | Levels round the gap (eV) |
| --- | --- | --- | --- | --- | --- | --- | --- | --- |
| VASP | supercell | pbesol | 300 eV | 88 | one point |  | −728.70074 | 2.471 2.479 5.281 5.301 |
| VASP | supercell | pbesol | 300 eV | 87 | one point | -2 | −716.02965 | 2.332 2.373 5.103 5.133 |
| VASP | supercell | pbesol | 300 eV | 87 | one point |  | −721.86822 | 2.215 2.328 4.229 5.047 |
| VASP | supercell | pbesol | 300 eV | 87 | one point |  | −721.87084 | 2.216 2.324 4.225 5.041 |
| VASP | supercell | pbesol | 300 eV | 87 | one point |  | −719.98696 | 2.650 2.871 4.913 5.088 |
| VASP | supercell | pbesol | 300 eV | 87 | one point | -1 | −718.71781 | 2.349 2.511 5.059 5.107; 2.248 2.352 3.078 5.077 |
| VASP | supercell | pbesol | 300 eV | 87 | one point | -1 | −718.71722 | 2.338 2.542 5.059 5.107; 2.250 2.341 3.111 5.076 |
| VASP | supercell | pbesol | 300 eV | 87 | one point | -1 | −718.71886 | 2.339 2.541 5.053 5.110; 2.247 2.341 3.110 5.071 |
| VASP | supercell | r2scan+rvv10 | 420 eV | 88 | one point |  | −1692.67848 | 2.334 2.353 5.485 5.500 |
| VASP | supercell | r2scan+rvv10 | 420 eV | 87 | one point | -2 | −1659.78530 | 2.144 2.192 5.217 5.256 |
| VASP | supercell | r2scan+rvv10 | 420 eV | 87 | one point |  | −1665.40815 | 2.036 2.151 4.232 5.171 |
| VASP | supercell | r2scan+rvv10 | 420 eV | 87 | one point | -1 | −1662.43288 | 2.148 2.260 5.150 5.225; 2.062 2.151 3.305 5.171 |
| VASP | supercell distorted for a carrier | pbesol | 300 eV | 87 | one point | -2 | −714.88688 | 2.853 3.494 5.042 5.074 |
| VASP | supercell distorted for a carrier | pbesol | 300 eV | 87 | one point | -2 | −714.85930 | 2.935 3.425 4.964 5.017 |
| VASP | supercell distorted for a carrier | pbesol | 300 eV | 87 | one point | -2 | −714.88847 | 2.769 3.486 5.051 5.070 |
| VASP | supercell distorted for a carrier | r2scan+rvv10 | 420 eV | 87 | one point | -2 | −1658.61889 | 2.696 3.266 5.156 5.190 |
| VASP | supercell distorted for a carrier | r2scan+rvv10 | 420 eV | 87 | one point | -2 | −1658.59609 | 2.798 3.216 5.064 5.125 |
| VASP | supercell | pbesol | 300 eV | 87 | one point | -2 | −716.02959 | 2.332 2.370 5.112 5.136 |
| VASP | supercell | pbesol | 300 eV | 87 | one point | -2 | −716.02888 | 2.341 2.395 5.101 5.130 |
| VASP | supercell | pbesol | 300 eV | 88 | one point |  | −728.69527 | 2.467 2.492 5.281 5.300 |
| VASP | supercell | hse06 | 420 eV | 87 | one point |  | −831.77247 | 1.630 1.741 4.558 5.478 |
| VASP | supercell | hse06 | 420 eV | 87 | one point | -1 | −828.56030 | 1.738 1.821 5.444 5.514; 1.658 1.744 3.526 5.469 |
| VASP | supercell | hse06 | 420 eV | 88 | one point |  | −838.52553 | 1.919 1.955 5.766 5.774 |
| VASP | supercell | hse06 | 420 eV | 87 | one point | -2 | −825.92448 | 1.733 1.784 5.502 5.546 |
| VASP | supercell | hse06 | 420 eV | 87 | one point | -1 | −827.61750 | 1.716 1.738 5.471 5.529; 1.719 1.739 3.045 5.505 |
